# Phonons of S3 in DFT: Zn3BP3O12

Calculated with VASP (r²SCAN+rVV10) and phonopy.

## The displacements

| Run | Atom | Displacement (Å) | Energy above the undisplaced cell (meV) | Restoring force over displacement (eV/Å²) | Electronic steps |
| --- | --- | --- | --- | --- | --- |
| 1 | B 1 | 0.0102 0.0069 0.0158 | 6.08 | 29.855 | 13 |
| 2 | B 1 | 0.0151 −0.0131 0.0000 | 5.75 | 28.405 | 13 |
| 3 | B 1 | 0.0119 0.0067 −0.0146 | 6.63 | 32.489 | 13 |
| 4 | O 5 | 0.0102 0.0069 0.0158 | 2.07 | 9.591 | 13 |
| 5 | O 5 | 0.0151 −0.0131 0.0000 | 6.22 | 32.387 | 13 |
| 6 | O 5 | 0.0119 0.0067 −0.0146 | 5.95 | 32.631 | 13 |
| 7 | O 9 | 0.0102 0.0069 0.0158 | 4.25 | 22.298 | 12 |
| 8 | O 9 | 0.0151 −0.0131 0.0000 | 2.64 | 12.821 | 10 |
| 9 | O 9 | 0.0119 0.0067 −0.0146 | 9.49 | 48.117 | 13 |
| 10 | O 13 | 0.0102 0.0069 0.0158 | 5.54 | 26.950 | 12 |
| 11 | O 13 | 0.0151 −0.0131 0.0000 | 4.53 | 21.333 | 13 |
| 12 | O 13 | 0.0119 0.0067 −0.0146 | 5.63 | 29.545 | 12 |
| 13 | O 17 | 0.0102 0.0069 0.0158 | 10.04 | 48.177 | 13 |
| 14 | O 17 | 0.0151 −0.0131 0.0000 | 1.12 | 8.217 | 12 |
| 15 | O 17 | 0.0119 0.0067 −0.0146 | 1.79 | 6.810 | 11 |
| 16 | O 21 | 0.0102 0.0069 0.0158 | 3.34 | 16.178 | 13 |
| 17 | O 21 | 0.0151 −0.0131 0.0000 | 1.89 | 8.308 | 13 |
| 18 | O 21 | 0.0119 0.0067 −0.0146 | 7.61 | 44.557 | 11 |
| 19 | O 25 | 0.0102 0.0069 0.0158 | 5.15 | 27.096 | 13 |
| 20 | O 25 | 0.0151 −0.0131 0.0000 | 6.01 | 29.835 | 15 |
| 21 | O 25 | 0.0119 0.0067 −0.0146 | 2.07 | 10.354 | 14 |
| 22 | O 29 | 0.0102 0.0069 0.0158 | 3.22 | 13.710 | 13 |
| 23 | O 29 | 0.0151 −0.0131 0.0000 | 1.38 | 8.434 | 13 |
| 24 | O 29 | 0.0119 0.0067 −0.0146 | 8.48 | 42.360 | 13 |
| 25 | O 33 | 0.0102 0.0069 0.0158 | 3.25 | 15.015 | 12 |
| 26 | O 33 | 0.0151 −0.0131 0.0000 | 7.65 | 35.919 | 12 |
| 27 | O 33 | 0.0119 0.0067 −0.0146 | 1.70 | 10.398 | 13 |
| 28 | O 37 | 0.0102 0.0069 0.0158 | 8.02 | 41.467 | 13 |
| 29 | O 37 | 0.0151 −0.0131 0.0000 | 4.02 | 20.962 | 13 |
| 30 | O 37 | 0.0119 0.0067 −0.0146 | 2.61 | 12.568 | 14 |
| 31 | O 41 | 0.0102 0.0069 0.0158 | 1.53 | 9.213 | 13 |
| 32 | O 41 | 0.0151 −0.0131 0.0000 | 8.29 | 40.410 | 13 |
| 33 | O 41 | 0.0119 0.0067 −0.0146 | 5.89 | 27.123 | 12 |
| 34 | O 45 | 0.0102 0.0069 0.0158 | 3.29 | 15.899 | 13 |
| 35 | O 45 | 0.0151 −0.0131 0.0000 | 9.40 | 48.733 | 12 |
| 36 | O 45 | 0.0119 0.0067 −0.0146 | 2.57 | 12.990 | 11 |
| 37 | O 49 | 0.0102 0.0069 0.0158 | 10.56 | 55.218 | 13 |
| 38 | O 49 | 0.0151 −0.0131 0.0000 | 1.18 | 6.885 | 13 |
| 39 | O 49 | 0.0119 0.0067 −0.0146 | 4.78 | 20.657 | 13 |
| 40 | P 53 | 0.0102 0.0069 0.0158 | 14.64 | 72.354 | 14 |
| 41 | P 53 | 0.0151 −0.0131 0.0000 | 11.06 | 54.835 | 13 |
| 42 | P 53 | 0.0119 0.0067 −0.0146 | 13.39 | 62.863 | 12 |
| 43 | P 57 | 0.0102 0.0069 0.0158 | 9.60 | 47.601 | 13 |
| 44 | P 57 | 0.0151 −0.0131 0.0000 | 13.81 | 68.938 | 13 |
| 45 | P 57 | 0.0119 0.0067 −0.0146 | 14.43 | 72.342 | 13 |
| 46 | P 61 | 0.0102 0.0069 0.0158 | 13.90 | 71.248 | 14 |
| 47 | P 61 | 0.0151 −0.0131 0.0000 | 14.07 | 69.470 | 13 |
| 48 | P 61 | 0.0119 0.0067 −0.0146 | 10.86 | 55.575 | 13 |
| 49 | Zn 65 | 0.0102 0.0069 0.0158 | 3.01 | 15.668 | 12 |
| 50 | Zn 65 | 0.0151 −0.0131 0.0000 | 1.83 | 7.016 | 11 |
| 51 | Zn 65 | 0.0119 0.0067 −0.0146 | 1.92 | 8.970 | 13 |
| 52 | Zn 69 | 0.0102 0.0069 0.0158 | 1.70 | 9.185 | 11 |
| 53 | Zn 69 | 0.0151 −0.0131 0.0000 | 1.25 | 6.145 | 12 |
| 54 | Zn 69 | 0.0119 0.0067 −0.0146 | 3.46 | 15.863 | 13 |
| 55 | Zn 73 | 0.0102 0.0069 0.0158 | 2.55 | 12.512 | 10 |
| 56 | Zn 73 | 0.0151 −0.0131 0.0000 | 1.14 | 6.300 | 13 |
| 57 | Zn 73 | 0.0119 0.0067 −0.0146 | 2.51 | 12.490 | 14 |
| 58 | B 1 | −0.0102 −0.0069 −0.0158 | 5.87 | 29.882 | 13 |
| 59 | B 1 | −0.0151 0.0131 −0.0000 | 5.44 | 27.553 | 13 |
| 60 | B 1 | −0.0119 −0.0067 0.0146 | 6.37 | 32.502 | 14 |
| 61 | O 5 | −0.0102 −0.0069 −0.0158 | 1.76 | 9.528 | 13 |
| 62 | O 5 | −0.0151 0.0131 −0.0000 | 6.39 | 30.693 | 13 |
| 63 | O 5 | −0.0119 −0.0067 0.0146 | 6.86 | 31.418 | 14 |
| 64 | O 9 | −0.0102 −0.0069 −0.0158 | 4.52 | 21.551 | 13 |
| 65 | O 9 | −0.0151 0.0131 −0.0000 | 2.50 | 12.960 | 14 |
| 66 | O 9 | −0.0119 −0.0067 0.0146 | 9.18 | 45.292 | 13 |
| 67 | O 13 | −0.0102 −0.0069 −0.0158 | 5.45 | 27.979 | 11 |
| 68 | O 13 | −0.0151 0.0131 −0.0000 | 4.11 | 21.810 | 12 |
| 69 | O 13 | −0.0119 −0.0067 0.0146 | 6.11 | 29.158 | 14 |
| 70 | O 17 | −0.0102 −0.0069 −0.0158 | 9.92 | 51.548 | 14 |
| 71 | O 17 | −0.0151 0.0131 −0.0000 | 2.21 | 8.367 | 13 |
| 72 | O 17 | −0.0119 −0.0067 0.0146 | 0.91 | 6.711 | 13 |
| 73 | O 21 | −0.0102 −0.0069 −0.0158 | 3.13 | 16.183 | 13 |
| 74 | O 21 | −0.0151 0.0131 −0.0000 | 1.41 | 8.176 | 13 |
| 75 | O 21 | −0.0119 −0.0067 0.0146 | 9.52 | 41.188 | 13 |
| 76 | O 25 | −0.0102 −0.0069 −0.0158 | 5.54 | 26.367 | 13 |
| 77 | O 25 | −0.0151 0.0131 −0.0000 | 5.68 | 28.615 | 13 |
| 78 | O 25 | −0.0119 −0.0067 0.0146 | 2.07 | 10.342 | 12 |
| 79 | O 29 | −0.0102 −0.0069 −0.0158 | 2.23 | 13.503 | 13 |
| 80 | O 29 | −0.0151 0.0131 −0.0000 | 1.99 | 8.368 | 13 |
| 81 | O 29 | −0.0119 −0.0067 0.0146 | 8.97 | 44.947 | 10 |
| 82 | O 33 | −0.0102 −0.0069 −0.0158 | 2.60 | 14.232 | 13 |
| 83 | O 33 | −0.0151 0.0131 −0.0000 | 7.39 | 39.247 | 14 |
| 84 | O 33 | −0.0119 −0.0067 0.0146 | 2.49 | 10.524 | 13 |
| 85 | O 37 | −0.0102 −0.0069 −0.0158 | 7.96 | 38.480 | 14 |
| 86 | O 37 | −0.0151 0.0131 −0.0000 | 4.31 | 20.759 | 13 |
| 87 | O 37 | −0.0119 −0.0067 0.0146 | 2.39 | 12.456 | 14 |
| 88 | O 41 | −0.0102 −0.0069 −0.0158 | 2.19 | 9.333 | 13 |
| 89 | O 41 | −0.0151 0.0131 −0.0000 | 8.70 | 44.549 | 13 |
| 90 | O 41 | −0.0119 −0.0067 0.0146 | 4.81 | 26.254 | 13 |
| 91 | O 45 | −0.0102 −0.0069 −0.0158 | 3.10 | 16.023 | 13 |
| 92 | O 45 | −0.0151 0.0131 −0.0000 | 9.64 | 46.479 | 13 |
| 93 | O 45 | −0.0119 −0.0067 0.0146 | 2.65 | 13.126 | 14 |
| 94 | O 49 | −0.0102 −0.0069 −0.0158 | 10.52 | 50.083 | 12 |
| 95 | O 49 | −0.0151 0.0131 −0.0000 | 1.57 | 6.808 | 13 |
| 96 | O 49 | −0.0119 −0.0067 0.0146 | 3.39 | 20.188 | 13 |
| 97 | P 53 | −0.0102 −0.0069 −0.0158 | 15.18 | 76.818 | 13 |
| 98 | P 53 | −0.0151 0.0131 −0.0000 | 11.57 | 58.381 | 13 |
| 99 | P 53 | −0.0119 −0.0067 0.0146 | 12.42 | 66.182 | 13 |
| 100 | P 57 | −0.0102 −0.0069 −0.0158 | 10.26 | 51.748 | 13 |
| 101 | P 57 | −0.0151 0.0131 −0.0000 | 13.50 | 67.598 | 13 |
| 102 | P 57 | −0.0119 −0.0067 0.0146 | 14.17 | 70.698 | 13 |
| 103 | P 61 | −0.0102 −0.0069 −0.0158 | 13.90 | 67.790 | 13 |
| 104 | P 61 | −0.0151 0.0131 −0.0000 | 13.16 | 66.733 | 11 |
| 105 | P 61 | −0.0119 −0.0067 0.0146 | 12.13 | 59.363 | 12 |
| 106 | Zn 65 | −0.0102 −0.0069 −0.0158 | 3.43 | 15.899 | 14 |
| 107 | Zn 65 | −0.0151 0.0131 −0.0000 | 1.09 | 7.238 | 13 |
| 108 | Zn 65 | −0.0119 −0.0067 0.0146 | 2.03 | 10.049 | 12 |
| 109 | Zn 69 | −0.0102 −0.0069 −0.0158 | 1.86 | 8.979 | 13 |
| 110 | Zn 69 | −0.0151 0.0131 −0.0000 | 1.27 | 5.753 | 14 |
| 111 | Zn 69 | −0.0119 −0.0067 0.0146 | 2.98 | 16.535 | 13 |
| 112 | Zn 73 | −0.0102 −0.0069 −0.0158 | 2.47 | 12.585 | 14 |
| 113 | Zn 73 | −0.0151 0.0131 −0.0000 | 1.25 | 6.582 | 12 |
| 114 | Zn 73 | −0.0119 −0.0067 0.0146 | 2.43 | 12.764 | 13 |

## The run that the report quotes

```
DAV:   7    -0.684459424128E+03    0.33915E-04   -0.52825E-04  1272   0.309E-01    0.304E-02
DAV:   8    -0.684459475909E+03   -0.51781E-04   -0.29565E-04   968   0.167E-01    0.151E-02
DAV:   9    -0.684459455585E+03    0.20324E-04   -0.50335E-05   760   0.144E-01    0.747E-03
DAV:  10    -0.684459444947E+03    0.10638E-04   -0.12607E-05   728   0.671E-02    0.359E-03
DAV:  11    -0.684459433532E+03    0.11415E-04   -0.17552E-06   504   0.239E-02    0.146E-03
DAV:  12    -0.684459426353E+03    0.71786E-05   -0.22553E-06   504   0.127E-02    0.123E-03
DAV:  13    -0.684459425335E+03    0.10179E-05   -0.74858E-07   504   0.129E-02
   1 F= -.68445943E+03 E0= -.68445943E+03  d E =-.408256E-16
```

```
  FREE ENERGIE OF THE ION-ELECTRON SYSTEM (eV)
  ---------------------------------------------------
  free  energy   TOTEN  =      -684.45942534 eV

  energy  without entropy=     -684.45942534  energy(sigma->0) =     -684.45942534
 POSITION                                       TOTAL-FORCE (eV/Angst)
 -----------------------------------------------------------------------------------
      8.45876     -5.64241      0.44410        -0.012997     -0.009903      0.001331
      5.51777      0.78010      0.43676        -0.010445     -0.005397      0.009061
     10.01682      0.78656      0.43355         0.005740      0.023492      0.013633
     14.51587      0.79302      0.43033        -0.092837     -0.095680      0.009578
      4.79256      2.77268      3.70828         0.023587      0.000823     -0.026219
      9.29162      2.77914      3.70506         0.022803      0.005615     -0.024579
      9.15183     -0.35135     -3.51963         0.026758      0.004947     -0.017076
     13.65088     -0.34489     -3.52285         0.010412     -0.003365     -0.009560
     14.23596      1.32147     -0.87318         0.011930      0.037540     -0.025642
      8.17885     -5.11396     -0.85941         0.007697      0.014852      0.005160
      5.23786      1.30855     -0.86675         0.001207      0.015369     -0.000441
      9.73691      1.31501     -0.86996        -0.006774      0.008734     -0.008026
      9.27366     -0.43195      0.68125        -0.000939      0.008533     -0.016936
     13.77272     -0.42549      0.67803        -0.368543     -0.092124     -0.142715
      6.19288      2.86007     -6.55079         0.006198      0.017428     -0.012829
      4.77461     -0.43841      0.68446         0.000679      0.016862     -0.013705
      5.38787     -3.25208     -0.83771        -0.004738     -0.042320     -0.001900
      9.88693     -3.24562     -0.84092         0.008466     -0.031298      0.007684
      6.94593      3.17690     -0.84826        -0.022409     -0.041537     -0.008543
     11.44498      3.18335     -0.85148        -0.011644     -0.051347     -0.008749
     11.84083     -1.70248      1.57654         0.009529      0.073433     -0.256182
      8.89983      4.72004      1.56920         0.034871      0.047281     -0.044606
      8.76005      1.58955     -5.65549         0.028828      0.055302     -0.047059
      7.34177     -1.70893      1.57976         0.029557      0.052572     -0.047885
      8.32199     -3.59822     -2.78093         0.018504      0.006674      0.023988
      5.38099      2.82429     -2.78827         0.007879      0.023707      0.019243
      9.88005      2.83075     -2.79148         0.014129      0.001805      0.011865
      8.46178     -0.46773      4.44376         0.007909      0.008585      0.005342
      9.78149     -3.16463      2.31307        -0.017683     -0.030951     -0.006548
      6.84049      3.25789      2.30573        -0.007460     -0.034431     -0.009282
      6.70071      0.12740     -4.91896        -0.007498     -0.024035     -0.011007
     11.19976      0.13386     -4.92217         0.000682     -0.022148     -0.004888
     11.01142      0.99495      3.37672        -0.015628      0.023138     -0.025769
     10.87164     -2.13554     -3.84798         0.001966      0.018057     -0.007478
      7.93064      4.28698     -3.85532        -0.016287      0.018373     -0.026201
      6.51237      0.98849      3.37993        -0.013530      0.013906     -0.027137
      7.96747     -4.63133      1.44893         0.009650     -0.005589      0.015332
      5.02648      1.79119      1.44160         0.008063     -0.013872      0.004453
      9.52553      1.79765      1.43838         0.006611     -0.009669      0.007710
      9.38574     -1.33285     -5.78631         0.019668      0.021582      0.034863
     10.30184     -2.11730      4.83899        -0.010177     -0.005010      0.028068
      2.72200      1.16827     -2.38982        -0.010409     -0.000583      0.037231
      7.22105      1.17473     -2.39304        -0.017058     -0.000069      0.034013
     11.72011      1.18119     -2.39625        -0.009740     -0.021626      0.034241
      2.47734      0.58737      0.63717         0.006711     -0.010184     -0.004314
      6.97639      0.59383      0.63395         0.008128     -0.014476     -0.005881
     11.47545      0.60029      0.63074        -0.043227     -0.105214     -0.088907
     15.97450      0.60675      0.62752         0.030994     -0.011407     -0.002165
      7.48158     -1.40831     -0.83701        -0.003164     -0.018310      0.042639
     11.98063     -1.40185     -0.84022        -0.198473     -0.389560     -0.743828
      9.03963      5.02066     -0.84756        -0.002105     -0.024806      0.034805
      2.98252     -1.41477     -0.83379        -0.006010     -0.017696      0.041742
     12.26495     -0.74152      0.45002         0.674841      0.570633      1.260536
      9.33410      5.68786      0.45849        -0.046033     -0.016189      0.026726
      3.27699     -0.74757      0.47225        -0.022830     -0.032743      0.022783
      7.77604     -0.74111      0.46904        -0.031882     -0.029090      0.023339
      8.79831     -4.21756      2.75852         0.010299     -0.000882     -0.008904
      5.85731      2.20496      2.75118         0.003712      0.015544      0.002978
     10.35637      2.21142      2.74796         0.004397     -0.002976      0.004693
     10.21658     -0.91907     -4.47673        -0.026928      0.000643     -0.035618
      9.35171     -1.15605      5.51110        -0.000463      0.020647      0.007641
      9.21193     -4.28654     -1.71359        -0.008189      0.018158     -0.026988
      6.27093      2.13597     -1.72093         0.022245      0.013332     -0.004999
     10.76999      2.14243     -1.72414         0.001054      0.049164      0.005405
     10.93273     -3.33476      0.74125        -0.012561     -0.003616      0.042328
      7.99173      3.08776      0.73391        -0.003346      0.029534      0.010614
     12.49078      3.09422      0.73070         0.003366      0.007851      0.004447
      6.43367     -3.34122      0.74447        -0.009488      0.014215     -0.001786
     11.60874     -1.65732      3.52628        -0.000283      0.004832     -0.007665
      4.02890      1.62824     -3.70254        -0.012969     -0.010654     -0.002502
      8.52796      1.63470     -3.70575        -0.004404     -0.007215      0.005943
      7.10969     -1.66378      3.52949        -0.000875      0.002102      0.008171
      7.89750     -1.63709     -2.67545        -0.005930     -0.006685     -0.008440
     12.39655     -1.63063     -2.67867         0.005234     -0.021520     -0.079841
      3.53823      1.48694      4.55246         0.001395      0.002156      0.005188
      8.03728      1.49340      4.54924         0.000252     -0.003245      0.000022
 -----------------------------------------------------------------------------------
    total drift:                               -0.003316      0.035806      0.026241
```

## Frequencies at the wave vectors that the supercell holds, in THz

(0.500, 0.000, 0.500): 1.15 2.48 2.58 2.90 2.96 3.24 3.49 4.28 4.31 4.74 5.04 5.15 5.42 5.82 6.10 6.47 6.95 7.37 8.19 8.87 9.66 9.80 10.59 10.78 11.30 11.86 12.14 12.40 13.17 13.67 14.31 14.66 15.63 15.81 15.92 16.77 17.00 17.73 18.30 19.17 19.64 20.62 25.37 26.42 27.56 28.57 29.21 30.03 30.82 31.56 32.86 33.24 33.75 34.18 34.49 35.46 36.62

(0.250, 0.500, −0.250): 1.48 2.11 2.44 2.71 3.11 3.40 3.65 3.91 4.31 4.53 4.86 5.08 5.34 5.81 5.98 6.61 7.05 7.39 7.65 8.68 8.85 9.94 10.45 10.77 11.47 11.83 12.15 12.36 13.08 13.77 14.28 14.90 15.27 15.92 16.48 16.92 17.34 17.99 18.68 19.16 19.44 20.67 25.41 26.50 27.45 28.44 29.47 30.17 30.59 31.52 32.24 33.10 33.67 33.87 34.69 35.71 36.61

Further known sources of error: the phonons' missing dipole–dipole term.
